# Local structure and the atoms' vibrations: TiMn2Se4O2, polymorph S9

The nominal charges in TiMn2Se4O2 are Ti +4, Mn +4, Se -2 and O -2.

Local structure and the atoms' vibrations of polymorph S9: near contacts, from the learned potential's harmonic phonons
| Pair | Contacts in the primitive cell | Mean length (Å) | Static variance (Å²) | Thermal σ² at 20 K (Å²) | At 300 K | Range of lengths (Å) | Range of σ² at 300 K |
| --- | --- | --- | --- | --- | --- | --- | --- |
| Ti–O | 16 | 1.909 | 0.0046 | 0.0030 | 0.0043 | 1.832 to 2.030 | 0.0031 to 0.0065 |
| Mn–O | 8 | 2.110 | 0.0028 | 0.0036 | 0.0074 | 2.065 to 2.195 | 0.0055 to 0.0120 |
| Ti–Se | 8 | 2.729 | 0.0124 | 0.0030 | 0.0093 | 2.590 to 2.885 | 0.0056 to 0.0174 |
| Mn–Se | 32 | 2.682 | 0.0069 | 0.0032 | 0.0099 | 2.548 to 2.927 | 0.0054 to 0.0262 |
| Se–Se | 8 | 2.372 | 0.0012 | 0.0017 | 0.0032 | 2.315 to 2.423 | 0.0022 to 0.0045 |

The atoms' vibrations in S9, where β is the reduced partition function ratio for a nominal isotope one unit heavier than the element's mean mass
| Element | Kinetic energy at 300 K (meV) | Mean force constant (N/m) | 1000 ln β per mass unit at 300 K | At 600 K |
| --- | --- | --- | --- | --- |
| O | 52.93 | 201 | 32.21 | 8.73 |
| Ti | 46.89 | 336 | 6.42 | 1.71 |
| Mn | 40.71 | 86 | 1.34 | 0.34 |
| Se | 40.71 | 123 | 0.93 | 0.24 |

Limits and warnings
The motion is harmonic, so the peaks are symmetric. These values have no error bar of their own.
The potential has no spins, so magnetic order, its heat capacity and its coupling to the lattice are left out.
For Mn in S9 45% of the rms force isn't harmonic at 600 K, so that element's motion is rough from there.
No separate long-range electric term is added to the phonons, so the splitting of longitudinal from transverse optical modes is missing at Γ and rough near it.

Wall time and hardware
The phonons, the pair distributions and the neutron spectra together, in the learned potential, for S9 (36 atoms in the cell): 44 s on one H100 and 20 CPU cores, both shared with up to five other calculations.
